# Searches of neighbouring compositions: LiCrGaCuCl6

DFT here is VASP in r²SCAN+rVV10. “The potential” is a learned interatomic potential.

Li2Cr2GaCu2Cl11, as DFT relaxed it:
P1; a 6.287, b 6.357, c 9.645, α 95.7, β 91.5, γ 99.6
Li 0.226 0.796 0.274
Li 0.774 0.086 0.381
Cr 0.319 0.354 0.464
Cr 0.860 0.630 0.547
Ga 0.919 0.047 0.952
Cu 0.350 0.743 0.843
Cu 0.489 0.347 0.074
Cl 0.078 0.959 0.499
Cl 0.251 0.089 0.877
Cl 0.446 0.165 0.262
Cl 0.563 0.729 0.424
Cl 0.632 0.301 0.594
Cl 0.806 0.354 0.966
Cl 0.891 0.894 0.145
Cl 0.023 0.425 0.328
Cl 0.342 0.637 0.059
Cl 0.163 0.519 0.669
Cl 0.715 0.827 0.789
Li has 6 Cl at 2.40–2.65 Å; Cr has 6 Cl at 2.38–2.79 Å; Ga has 4 Cl at 2.18–2.22 Å; Cu has 4 Cl at 2.21–2.63 Å.

The relaxation of Li2Cr2GaCu2Cl11 on the coarser k-mesh, printed by the script:
step   energy/eV  volume/Å³  force/(eV/Å)  pressure/GPa  cycles
   1  -160.93036    384.373        0.3909        -0.304      24
   2  -160.94056    376.735        0.3965         0.165      15
   3  -160.97701    376.726        0.0611         0.132      14
   4   -160.9783    377.249        0.0393         0.059      14
   5  -160.97901    377.034        0.0118         0.174      13
   6  -160.97833    378.315         0.034          0.04      13
   7  -160.97896    377.864        0.0051         0.133      13

VASP's OSZICAR for Li2Cr2GaCu2Cl11, on the final 4×4×3 k-mesh:
       N       E                     dE             d eps       ncg     rms          rms(c)
DAV:   1     0.228954377251E+04    0.22895E+04   -0.68379E+04 10984   0.176E+03
DAV:   2     0.242983249812E+03   -0.20466E+04   -0.19473E+04 15264   0.770E+02
DAV:   3    -0.167390395261E+03   -0.41037E+03   -0.39400E+03 18368   0.345E+02
DAV:   4    -0.204970064729E+03   -0.37580E+02   -0.36649E+02 19224   0.113E+02
DAV:   5    -0.207180614359E+03   -0.22105E+01   -0.21467E+01 18872   0.313E+01
DAV:   6    -0.207419255825E+03   -0.23864E+00   -0.23357E+00 19112   0.755E+00    0.285E+01
DAV:   7    -0.160145880337E+03    0.47273E+02   -0.78351E+01 16824   0.747E+01    0.196E+01
DAV:   8    -0.161109585170E+03   -0.96370E+00   -0.66261E+00 19520   0.210E+01    0.142E+01
DAV:   9    -0.161144012679E+03   -0.34428E-01   -0.15341E+00 19360   0.132E+01    0.749E+00
DAV:  10    -0.160933825543E+03    0.21019E+00   -0.10211E+00 18688   0.112E+01    0.419E+00
DAV:  11    -0.160983986396E+03   -0.50161E-01   -0.50481E-01 19056   0.535E+00    0.201E+00
DAV:  12    -0.160993097359E+03   -0.91110E-02   -0.96010E-02 17744   0.196E+00    0.158E+00
DAV:  13    -0.160984185788E+03    0.89116E-02   -0.22983E-02 18464   0.107E+00    0.113E+00
DAV:  14    -0.160980889937E+03    0.32959E-02   -0.19510E-02 17128   0.810E-01    0.736E-01
DAV:  15    -0.160979897620E+03    0.99232E-03   -0.57155E-03 19280   0.809E-01    0.451E-01
DAV:  16    -0.160979517833E+03    0.37979E-03   -0.41841E-03 18856   0.483E-01    0.154E-01
DAV:  17    -0.160979687618E+03   -0.16979E-03   -0.20751E-03 17536   0.333E-01    0.148E-01
DAV:  18    -0.160979640371E+03    0.47248E-04   -0.33910E-04 18216   0.105E-01    0.126E-01
DAV:  19    -0.160979585850E+03    0.54521E-04   -0.14501E-04 16888   0.129E-01    0.460E-02
DAV:  20    -0.160979649831E+03   -0.63981E-04   -0.13717E-04 16112   0.138E-01    0.140E-01
DAV:  21    -0.160979649547E+03    0.28417E-06   -0.68825E-05 14864   0.344E-02    0.147E-01
DAV:  22    -0.160979648816E+03    0.73025E-06   -0.72629E-06 10248   0.234E-02
   1 F= -.16097965E+03 E0= -.16097965E+03  d E =-.132626E-19  mag=     7.9993

Li2Cr2Ga2CuCl11, as DFT relaxed it:
P1; a 7.182, b 7.183, c 9.186, α 78.7, β 78.7, γ 62.3
Li 0.858 0.219 0.551
Li 0.267 0.629 0.261
Cr 0.365 0.229 0.565
Cr 0.867 0.726 0.565
Ga 0.992 0.352 0.971
Ga 0.591 0.951 0.143
Cu 0.357 0.718 0.737
Cl 0.441 0.289 0.065
Cl 0.552 0.399 0.406
Cl 0.171 0.532 0.752
Cl 0.662 0.023 0.706
Cl 0.066 0.428 0.418
Cl 0.929 0.801 0.065
Cl 0.703 0.522 0.725
Cl 0.536 0.897 0.389
Cl 0.161 0.064 0.725
Cl 0.038 0.914 0.407
Cl 0.437 0.798 0.057
Li has 4 or 6 Cl at 2.40–2.64 Å; Cr has 6 Cl at 2.35–2.79 Å; Ga has 3 or 4 Cl at 2.18–3.05 Å; Cu has 3 Cl at 2.21–2.25 Å.

The relaxation of Li2Cr2Ga2CuCl11 on the coarser k-mesh, printed by the script:
step   energy/eV  volume/Å³  force/(eV/Å)  pressure/GPa  cycles
   1  -161.80951    410.755        0.2244        -0.159      46
   2  -161.80944    410.755        0.2267        -0.171      25
   3  -161.81219     402.59        0.2279         0.185      14
   4  -161.83579    405.907         0.031         0.074      15
   5  -161.83672    406.176        0.0202         0.152      11
   6  -161.83719    408.102        0.0385         0.034      12
   7  -161.83791     408.13        0.0223         0.045      12
   8  -161.83859    407.383        0.0228          0.15      11
   9  -161.83849    408.234        0.0093         0.156      12
  10  -161.83714    409.504        0.0237        -0.043      14
  11  -161.83828      408.6        0.0073         -0.01      14
  12   -161.8385    408.395        0.0106         0.031      15

VASP's OSZICAR for Li2Cr2Ga2CuCl11, on the final 4×4×3 k-mesh:
       N       E                     dE             d eps       ncg     rms          rms(c)
DAV:   1     0.159410574628E+04    0.15941E+04   -0.76719E+04 14835   0.164E+03
DAV:   2     0.212900925006E+02   -0.15728E+04   -0.14771E+04 17085   0.619E+02
DAV:   3    -0.197117754527E+03   -0.21841E+03   -0.21303E+03 18975   0.222E+02
DAV:   4    -0.206917926726E+03   -0.98002E+01   -0.96729E+01 17715   0.453E+01
DAV:   5    -0.207443055606E+03   -0.52513E+00   -0.52248E+00 16425   0.106E+01
DAV:   6    -0.207513415083E+03   -0.70359E-01   -0.70227E-01 19605   0.470E+00    0.282E+01
DAV:   7    -0.161166080175E+03    0.46347E+02   -0.56988E+01 18030   0.653E+01    0.184E+01
DAV:   8    -0.162017329617E+03   -0.85125E+00   -0.27496E+00 19740   0.136E+01    0.135E+01
DAV:   9    -0.161913590299E+03    0.10374E+00   -0.16194E+00 19800   0.131E+01    0.635E+00
DAV:  10    -0.161815262560E+03    0.98328E-01   -0.86744E-01 18810   0.781E+00    0.350E+00
DAV:  11    -0.161852309517E+03   -0.37047E-01   -0.26031E-01 21045   0.358E+00    0.193E+00
DAV:  12    -0.161849859992E+03    0.24495E-02   -0.52504E-02 17580   0.130E+00    0.174E+00
DAV:  13    -0.161843606854E+03    0.62531E-02   -0.16313E-02 20190   0.680E-01    0.153E+00
DAV:  14    -0.161840690020E+03    0.29168E-02   -0.97251E-03 19290   0.493E-01    0.135E+00
DAV:  15    -0.161839914340E+03    0.77568E-03   -0.46117E-03 21075   0.488E-01    0.841E-01
DAV:  16    -0.161838920456E+03    0.99388E-03   -0.48194E-03 18165   0.685E-01    0.280E-01
DAV:  17    -0.161839121411E+03   -0.20095E-03   -0.17053E-03 18645   0.204E-01    0.271E-01
DAV:  18    -0.161839142210E+03   -0.20799E-04   -0.24135E-04 16710   0.532E-02    0.332E-01
DAV:  19    -0.161839153062E+03   -0.10852E-04   -0.40036E-05 16080   0.287E-02    0.401E-01
DAV:  20    -0.161839157023E+03   -0.39616E-05   -0.62715E-06 12405   0.219E-02
   1 F= -.16183916E+03 E0= -.16183916E+03  d E =-.113564E-13  mag=     7.9973

LiCr2Ga2Cu2Cl11, as DFT relaxed it:
P1; a 6.404, b 7.214, c 9.095, α 77.3, β 83.0, γ 90.0
Li 0.964 0.507 0.968
Cr 0.970 0.030 0.984
Cr 0.487 0.764 0.975
Ga 0.218 0.862 0.535
Ga 0.966 0.486 0.386
Cu 0.459 0.217 0.157
Cu 0.482 0.303 0.847
Cl 0.389 0.627 0.470
Cl 0.666 0.573 0.819
Cl 0.807 0.241 0.159
Cl 0.378 0.138 0.455
Cl 0.141 0.297 0.812
Cl 0.682 0.047 0.824
Cl 0.283 0.962 0.119
Cl 0.813 0.738 0.132
Cl 0.904 0.863 0.468
Cl 0.174 0.806 0.790
Cl 0.281 0.494 0.126
Li has 6 Cl at 2.41–2.65 Å; Cr has 5 or 6 Cl at 2.37–2.74 Å; Ga has 4 or 5 Cl at 2.16–3.24 Å; Cu has 3 or 4 Cl at 2.23–2.63 Å.

The relaxation of LiCr2Ga2Cu2Cl11 on the coarser k-mesh, printed by the script:
step   energy/eV  volume/Å³  force/(eV/Å)  pressure/GPa  cycles
   1  -165.17363    410.687        0.2449        -0.384      35
   2  -165.17488    402.521        0.2426         0.014      15
   3  -165.21608    404.419        0.1334         0.028      16
   4    -165.225    406.229        0.0639         0.146      15
   5  -165.22531     405.85        0.0731         0.081      15
   6  -165.22896    406.056        0.0326         0.071      13
   7  -165.22996    406.737        0.0146         0.015      15

VASP's OSZICAR for LiCr2Ga2Cu2Cl11, on the final 4×4×3 k-mesh:
       N       E                     dE             d eps       ncg     rms          rms(c)
DAV:   1     0.239396989884E+04    0.23940E+04   -0.72102E+04 11656   0.181E+03
DAV:   2     0.257186723353E+03   -0.21368E+04   -0.20334E+04 16456   0.741E+02
DAV:   3    -0.173746357618E+03   -0.43093E+03   -0.41361E+03 19880   0.347E+02
DAV:   4    -0.211565129861E+03   -0.37819E+02   -0.36804E+02 21024   0.110E+02
DAV:   5    -0.213382849917E+03   -0.18177E+01   -0.17698E+01 19856   0.257E+01
DAV:   6    -0.213549926921E+03   -0.16708E+00   -0.16435E+00 20856   0.680E+00    0.286E+01
DAV:   7    -0.164162489589E+03    0.49387E+02   -0.58222E+01 18728   0.724E+01    0.193E+01
DAV:   8    -0.165173277983E+03   -0.10108E+01   -0.45386E+00 20864   0.176E+01    0.142E+01
DAV:   9    -0.165237238356E+03   -0.63960E-01   -0.17005E+00 20552   0.149E+01    0.665E+00
DAV:  10    -0.165165161268E+03    0.72077E-01   -0.82814E-01 20600   0.769E+00    0.380E+00
DAV:  11    -0.165230520507E+03   -0.65359E-01   -0.24564E-01 20768   0.370E+00    0.178E+00
DAV:  12    -0.165234564901E+03   -0.40444E-02   -0.48137E-02 20352   0.142E+00    0.149E+00
DAV:  13    -0.165231613816E+03    0.29511E-02   -0.17544E-02 20992   0.762E-01    0.132E+00
DAV:  14    -0.165231298554E+03    0.31526E-03   -0.65940E-03 20592   0.485E-01    0.124E+00
DAV:  15    -0.165231002450E+03    0.29610E-03   -0.33751E-03 20904   0.331E-01    0.104E+00
DAV:  16    -0.165230647197E+03    0.35525E-03   -0.68752E-03 18992   0.536E-01    0.412E-01
DAV:  17    -0.165230817810E+03   -0.17061E-03   -0.23716E-03 19968   0.266E-01    0.496E-01
DAV:  18    -0.165230628597E+03    0.18921E-03   -0.93281E-04 20392   0.156E-01    0.341E-01
DAV:  19    -0.165230563421E+03    0.65177E-04   -0.65261E-04 19616   0.193E-01    0.103E-01
DAV:  20    -0.165230684419E+03   -0.12100E-03   -0.33137E-04 20152   0.171E-01    0.321E-01
DAV:  21    -0.165230813261E+03   -0.12884E-03   -0.95432E-05 17096   0.500E-02    0.600E-01
DAV:  22    -0.165230788211E+03    0.25050E-04   -0.35652E-05 13320   0.526E-02    0.559E-01
DAV:  23    -0.165230688708E+03    0.99503E-04   -0.23946E-05 11512   0.421E-02    0.352E-01
DAV:  24    -0.165230613018E+03    0.75690E-04   -0.10271E-05 10152   0.469E-02    0.211E-01
DAV:  25    -0.165230577211E+03    0.35807E-04   -0.66969E-06  9440   0.310E-02    0.136E-01
DAV:  26    -0.165230545910E+03    0.31301E-04   -0.29331E-06  9512   0.299E-02    0.664E-02
DAV:  27    -0.165230531780E+03    0.14130E-04   -0.21488E-06  9520   0.213E-02    0.382E-02
DAV:  28    -0.165230523843E+03    0.79364E-05   -0.16296E-06  9504   0.224E-02    0.227E-02
DAV:  29    -0.165230522031E+03    0.18119E-05   -0.12560E-06  9376   0.170E-02
   1 F= -.16523052E+03 E0= -.16523052E+03  d E =-.177470E-52  mag=     8.0001

Li2CrGaCuCl7, as DFT relaxed it:
P1; a 9.140, b 9.419, c 13.926, α 103.3, β 91.2, γ 104.0
Li 0.638 0.426 0.158
Li 0.361 0.578 0.431
Li 0.639 0.425 0.402
Li 0.362 0.573 0.173
Li 0.638 0.425 0.658
Li 0.361 0.576 0.931
Li 0.639 0.424 0.902
Li 0.363 0.575 0.674
Cr 0.990 0.493 0.291
Cr 0.010 0.507 0.043
Cr 0.990 0.493 0.791
Cr 0.010 0.508 0.543
Ga 0.369 0.987 0.394
Ga 0.633 0.013 0.438
Ga 0.368 0.987 0.895
Ga 0.632 0.013 0.939
Cu 0.717 0.037 0.202
Cu 0.284 0.964 0.132
Cu 0.715 0.036 0.702
Cu 0.286 0.965 0.632
Cl 0.520 0.547 0.299
Cl 0.480 0.454 0.033
Cl 0.277 0.723 0.078
Cl 0.322 0.112 0.281
Cl 0.723 0.277 0.255
Cl 0.779 0.932 0.322
Cl 0.114 0.387 0.153
Cl 0.113 0.386 0.399
Cl 0.888 0.615 0.435
Cl 0.886 0.614 0.180
Cl 0.756 0.257 0.504
Cl 0.678 0.888 0.053
Cl 0.244 0.744 0.329
Cl 0.221 0.068 0.012
Cl 0.519 0.545 0.799
Cl 0.481 0.456 0.533
Cl 0.277 0.724 0.578
Cl 0.322 0.113 0.781
Cl 0.723 0.276 0.755
Cl 0.775 0.930 0.821
Cl 0.114 0.387 0.653
Cl 0.112 0.385 0.898
Cl 0.888 0.615 0.935
Cl 0.886 0.613 0.680
Cl 0.757 0.256 0.004
Cl 0.678 0.888 0.552
Cl 0.245 0.744 0.829
Cl 0.225 0.071 0.512
Li has 5 Cl at 2.34–2.79 Å; Cr has 6 Cl at 2.39–2.83 Å; Ga has 3 Cl at 2.24–2.27 Å; Cu has 3 Cl at 2.19–2.25 Å.

The relaxation of Li2CrGaCuCl7 on the coarser k-mesh, printed by the script:
step   energy/eV  volume/Å³  force/(eV/Å)  pressure/GPa  cycles
   1   -413.6401   1146.278        0.3732        -0.107      43
   2  -413.64695   1123.485        0.3835         0.189      15
   3  -413.74844   1128.341        0.0255         0.078      17

VASP's OSZICAR for Li2CrGaCuCl7, on the final 3×3×2 k-mesh:
       N       E                     dE             d eps       ncg     rms          rms(c)
DAV:   1     0.570732077250E+04    0.57073E+04   -0.16819E+05 10360   0.174E+03
DAV:   2     0.701629293477E+03   -0.50057E+04   -0.47882E+04 13664   0.649E+02
DAV:   3    -0.334888576765E+03   -0.10365E+04   -0.98494E+03 17592   0.390E+02
DAV:   4    -0.502460265724E+03   -0.16757E+03   -0.16253E+03 19040   0.217E+02
DAV:   5    -0.523358188191E+03   -0.20898E+02   -0.20117E+02 19120   0.802E+01
DAV:   6    -0.527046580039E+03   -0.36884E+01   -0.35461E+01 19104   0.339E+01    0.480E+01
DAV:   7    -0.412282277189E+03    0.11476E+03   -0.14367E+02 16448   0.713E+01    0.316E+01
DAV:   8    -0.414753188870E+03   -0.24709E+01   -0.19105E+01 18368   0.252E+01    0.231E+01
DAV:   9    -0.414333517064E+03    0.41967E+00   -0.61539E+00 18096   0.172E+01    0.113E+01
DAV:  10    -0.413765366283E+03    0.56815E+00   -0.35395E+00 18704   0.102E+01    0.723E+00
DAV:  11    -0.413831724159E+03   -0.66358E-01   -0.13972E+00 18416   0.635E+00    0.290E+00
DAV:  12    -0.413837654416E+03   -0.59303E-02   -0.47641E-01 18424   0.357E+00    0.253E+00
DAV:  13    -0.413817104605E+03    0.20550E-01   -0.59461E-02 19008   0.144E+00    0.245E+00
DAV:  14    -0.413808763519E+03    0.83411E-02   -0.16867E-02 19104   0.622E-01    0.255E+00
DAV:  15    -0.413811960248E+03   -0.31967E-02   -0.61323E-03 18992   0.402E-01    0.316E+00
DAV:  16    -0.413770774845E+03    0.41185E-01   -0.94543E-02 14784   0.141E+00    0.406E-01
DAV:  17    -0.413772497549E+03   -0.17227E-02   -0.26752E-02 18552   0.689E-01    0.424E-01
DAV:  18    -0.413772708318E+03   -0.21077E-03   -0.43990E-03 17840   0.283E-01    0.642E-01
DAV:  19    -0.413770660777E+03    0.20475E-02   -0.37131E-03 17192   0.316E-01    0.242E-01
DAV:  20    -0.413769950778E+03    0.71000E-03   -0.47996E-03 16232   0.253E-01    0.531E-01
DAV:  21    -0.413770340565E+03   -0.38979E-03   -0.22404E-03 16776   0.178E-01    0.283E-01
DAV:  22    -0.413770292956E+03    0.47608E-04   -0.68481E-04 17040   0.132E-01    0.332E-01
DAV:  23    -0.413770534193E+03   -0.24124E-03   -0.39520E-04 15576   0.959E-02    0.206E-01
DAV:  24    -0.413770680271E+03   -0.14608E-03   -0.16247E-04 12168   0.787E-02    0.955E-02
DAV:  25    -0.413770736181E+03   -0.55910E-04   -0.82230E-05 10240   0.583E-02    0.418E-02
DAV:  26    -0.413770793481E+03   -0.57300E-04   -0.54570E-05  9896   0.510E-02    0.889E-02
DAV:  27    -0.413770800318E+03   -0.68366E-05   -0.36516E-05  9512   0.484E-02
   1 F= -.41377080E+03 E0= -.41377080E+03  d E =-.283981E-29  mag=    16.0002

Li5CrCl8, as DFT relaxed it:
Cmmm; a 7.159, b 10.068, c 7.179, α 90.0, β 90.0, γ 90.0
Li 8m 0.250 0.750 0.234
Li 2b 0.500 0.000 0.000
Cr 2c 0.500 0.000 0.500
Cl 8o 0.267 0.000 0.268
Cl 4j 0.500 0.234 0.500
Cl 4i 0.500 0.250 0.000
Li has 6 Cl at 2.45–2.62 Å; Cr has 6 Cl at 2.36 Å.

The relaxation of Li5CrCl8 on the coarser k-mesh, printed by the script:
step   energy/eV  volume/Å³  force/(eV/Å)  pressure/GPa  cycles
   1  -110.23595    261.833        0.0614        -0.085      21
   2  -110.23769    256.631        0.0609         0.443      10
   3   -110.2415    258.735        0.0034         0.074      12

VASP's OSZICAR for Li5CrCl8, on the final 4×4×3 k-mesh:
       N       E                     dE             d eps       ncg     rms          rms(c)
DAV:   1     0.775021182306E+03    0.77502E+03   -0.44619E+04  4912   0.147E+03
DAV:   2    -0.466878989090E+02   -0.82171E+03   -0.76808E+03  5968   0.552E+02
DAV:   3    -0.134688679584E+03   -0.88001E+02   -0.87046E+02  5984   0.163E+02
DAV:   4    -0.137960681666E+03   -0.32720E+01   -0.32425E+01  5472   0.341E+01
DAV:   5    -0.138196786675E+03   -0.23611E+00   -0.23499E+00  5912   0.930E+00
DAV:   6    -0.138210350377E+03   -0.13564E-01   -0.13533E-01  5336   0.212E+00    0.232E+01
DAV:   7    -0.110684181123E+03    0.27526E+02   -0.20784E+01  5880   0.500E+01    0.128E+01
DAV:   8    -0.110333531790E+03    0.35065E+00   -0.31587E+00  6128   0.203E+01    0.101E+01
DAV:   9    -0.110271948673E+03    0.61583E-01   -0.55653E-01  5752   0.566E+00    0.649E+00
DAV:  10    -0.110205747020E+03    0.66202E-01   -0.56094E-01  5912   0.584E+00    0.204E+00
DAV:  11    -0.110248496425E+03   -0.42749E-01   -0.20441E-01  5440   0.423E+00    0.106E+00
DAV:  12    -0.110246768921E+03    0.17275E-02   -0.11032E-02  6800   0.873E-01    0.916E-01
DAV:  13    -0.110243115927E+03    0.36530E-02   -0.64701E-03  5032   0.871E-01    0.604E-01
DAV:  14    -0.110241804192E+03    0.13117E-02   -0.99306E-03  5504   0.665E-01    0.192E-01
DAV:  15    -0.110241849075E+03   -0.44883E-04   -0.11923E-03  5768   0.388E-01    0.113E-01
DAV:  16    -0.110241904411E+03   -0.55336E-04   -0.20936E-04  5136   0.780E-02    0.763E-02
DAV:  17    -0.110241913685E+03   -0.92745E-05   -0.18448E-04  5216   0.796E-02    0.362E-02
DAV:  18    -0.110241930843E+03   -0.17158E-04   -0.10823E-04  5152   0.498E-02    0.207E-02
DAV:  19    -0.110241931202E+03   -0.35888E-06   -0.37027E-06  3320   0.229E-02
   1 F= -.11024193E+03 E0= -.11024193E+03  d E =-.589545E-11  mag=     3.0000

LiGaCl4, as DFT relaxed it:
I-4; a 5.402, b 5.402, c 10.210, α 90.0, β 90.0, γ 90.0
Li 2c 0.000 0.500 0.250
Ga 2b 0.500 0.500 0.000
Cl 8g 0.241 0.771 0.377
Li has 4 Cl at 2.35 Å; Ga has 4 Cl at 2.19 Å.

The relaxation of LiGaCl4 on the coarser k-mesh, printed by the script:
step  energy/eV  volume/Å³  force/(eV/Å)  pressure/GPa  cycles
   1  -47.79479    163.475        0.0245        -0.409      14
   2  -47.80505    160.224          0.03        -0.278      13
   3  -47.82352    152.862        0.0358         0.026      11
   4  -47.82921     147.71        0.0629         0.324      12
   5   -47.8305     148.97        0.0097         0.107      11

VASP's OSZICAR for LiGaCl4, on the final 5×5×5 k-mesh:
       N       E                     dE             d eps       ncg     rms          rms(c)
DAV:   1    -0.478447364925E+02   -0.47845E+02   -0.13997E+00  1912   0.136E+01    0.307E+00
DAV:   2    -0.478270920281E+02    0.17644E-01   -0.12160E-01  2368   0.852E+00    0.205E+00
DAV:   3    -0.478310891853E+02   -0.39972E-02   -0.23238E-02  2864   0.209E+00    0.126E+00
DAV:   4    -0.478309176376E+02    0.17155E-03   -0.31272E-03  2544   0.129E+00    0.470E-01
DAV:   5    -0.478308825454E+02    0.35092E-04   -0.59940E-04  2036   0.224E-01    0.370E-01
DAV:   6    -0.478306105408E+02    0.27200E-03   -0.13019E-04  2312   0.119E-01    0.130E-01
DAV:   7    -0.478307034507E+02   -0.92910E-04   -0.32968E-05  1876   0.367E-02    0.955E-02
DAV:   8    -0.478306434969E+02    0.59954E-04   -0.78963E-06  1936   0.273E-02    0.128E-02
DAV:   9    -0.478306546340E+02   -0.11137E-04   -0.47223E-07  1376   0.152E-02    0.337E-02
DAV:  10    -0.478306323419E+02    0.22292E-04   -0.27014E-07  1432   0.728E-03    0.135E-02
DAV:  11    -0.478306263737E+02    0.59682E-05   -0.12252E-07  1316   0.560E-03    0.452E-03
DAV:  12    -0.478306261378E+02    0.23592E-06   -0.42426E-08  1000   0.296E-03
   1 F= -.47830626E+02 E0= -.47830626E+02  d E =-.355563E-19

CrCl3, as DFT relaxed it:
R-3; a 5.956, b 5.956, c 17.233, α 90.0, β 90.0, γ 120.0
Cr 6c 0.333 0.667 0.333
Cl 18f 0.313 0.981 0.256
Cr has 6 Cl at 2.34–2.35 Å.

The relaxation of CrCl3 on the coarser k-mesh, printed by the script:
step  energy/eV  volume/Å³  force/(eV/Å)  pressure/GPa  cycles
   1  -80.01004    189.249        0.0415        -0.669      20
   2  -80.03033    185.478        0.0503        -0.426      13
   3  -80.05092     179.68        0.0323        -0.144      14
   4  -80.05448    175.758        0.0079          0.13      10
   5  -80.05489    176.477        0.0029         0.149      12

VASP's OSZICAR for CrCl3, on the final 5×5×4 k-mesh:
       N       E                     dE             d eps       ncg     rms          rms(c)
DAV:   1     0.860649961638E+03    0.86065E+03   -0.36938E+04 12272   0.170E+03
DAV:   2    -0.267761522748E+01   -0.86333E+03   -0.81558E+03 14768   0.771E+02
DAV:   3    -0.105579105597E+03   -0.10290E+03   -0.10023E+03 15272   0.257E+02
DAV:   4    -0.109661080353E+03   -0.40820E+01   -0.40281E+01 14632   0.506E+01
DAV:   5    -0.109828923005E+03   -0.16784E+00   -0.16607E+00 14736   0.153E+01
DAV:   6    -0.109841043487E+03   -0.12120E-01   -0.12069E-01 14848   0.271E+00    0.243E+01
DAV:   7    -0.799350117820E+02    0.29906E+02   -0.28654E+01 14264   0.977E+01    0.125E+01
DAV:   8    -0.798202275903E+02    0.11478E+00   -0.70017E+00 15824   0.486E+01    0.104E+01
DAV:   9    -0.799783130245E+02   -0.15809E+00   -0.45627E-01 14256   0.187E+01    0.768E+00
DAV:  10    -0.799706058044E+02    0.77072E-02   -0.75772E-01 14552   0.119E+01    0.231E+00
DAV:  11    -0.800569278763E+02   -0.86322E-01   -0.98739E-02 14064   0.571E+00    0.143E+00
DAV:  12    -0.800554414768E+02    0.14864E-02   -0.20882E-02 14640   0.444E+00    0.628E-01
DAV:  13    -0.800554107548E+02    0.30722E-04   -0.43186E-03 15008   0.701E-01    0.248E-01
DAV:  14    -0.800546886594E+02    0.72210E-03   -0.20749E-03 15384   0.692E-01    0.176E-01
DAV:  15    -0.800546778447E+02    0.10815E-04   -0.36283E-04 13496   0.258E-01    0.723E-02
DAV:  16    -0.800546603611E+02    0.17484E-04   -0.70661E-05 13808   0.937E-02    0.320E-02
DAV:  17    -0.800546639226E+02   -0.35614E-05   -0.14223E-05 10496   0.527E-02    0.183E-02
DAV:  18    -0.800546688736E+02   -0.49511E-05   -0.30919E-06  6272   0.380E-02    0.107E-02
DAV:  19    -0.800546690564E+02   -0.18272E-06   -0.27541E-06  6136   0.265E-02
   1 F= -.80054669E+02 E0= -.80054669E+02  d E =-.663430E-14  mag=     6.0000

Li2CrCl4, as DFT relaxed it:
C2/c; a 10.084, b 10.075, c 7.358, α 90.0, β 131.5, γ 90.0
Li 4e 0.000 0.107 0.250
Li 4b 0.000 0.500 0.500
Cr 4c 0.750 0.750 0.000
Cl 8f 0.766 0.513 0.027
Cl 8f 0.984 0.749 0.991
Li has 4 or 6 Cl at 2.36–2.61 Å; Cr has 6 Cl at 2.39–2.81 Å.

The relaxation of Li2CrCl4 on the coarser k-mesh, printed by the script:
step   energy/eV  volume/Å³  force/(eV/Å)  pressure/GPa  cycles
   1  -120.57584    285.295        0.0818        -0.464      20
   2  -120.58795    279.623         0.064         0.095      12
   3  -120.60072    280.057         0.017         0.001      12
   4  -120.60111    279.828        0.0062         0.067      15

VASP's OSZICAR for Li2CrCl4, on the final 4×4×4 k-mesh:
       N       E                     dE             d eps       ncg     rms          rms(c)
DAV:   1     0.142616517347E+04    0.14262E+04   -0.46924E+04  7824   0.160E+03
DAV:   2     0.633004104936E+02   -0.13629E+04   -0.12881E+04 11040   0.802E+02
DAV:   3    -0.139601157657E+03   -0.20290E+03   -0.19748E+03 11900   0.296E+02
DAV:   4    -0.152436390048E+03   -0.12835E+02   -0.12469E+02 12400   0.722E+01
DAV:   5    -0.153065422474E+03   -0.62903E+00   -0.60336E+00 12144   0.180E+01
DAV:   6    -0.153129034746E+03   -0.63612E-01   -0.61994E-01 12384   0.396E+00    0.266E+01
DAV:   7    -0.119373639371E+03    0.33755E+02   -0.47413E+01 11144   0.711E+01    0.152E+01
DAV:   8    -0.120384666631E+03   -0.10110E+01   -0.33300E+00 11672   0.163E+01    0.113E+01
DAV:   9    -0.120530103843E+03   -0.14544E+00   -0.91884E-01 11768   0.814E+00    0.623E+00
DAV:  10    -0.120572868088E+03   -0.42764E-01   -0.47286E-01 10704   0.850E+00    0.248E+00
DAV:  11    -0.120606151813E+03   -0.33284E-01   -0.61698E-02 12296   0.255E+00    0.103E+00
DAV:  12    -0.120601237611E+03    0.49142E-02   -0.28133E-02 11352   0.229E+00    0.471E-01
DAV:  13    -0.120601439840E+03   -0.20223E-03   -0.74070E-03 10760   0.693E-01    0.205E-01
DAV:  14    -0.120601375471E+03    0.64368E-04   -0.86505E-04 12000   0.453E-01    0.138E-01
DAV:  15    -0.120601293829E+03    0.81643E-04   -0.26087E-04 10824   0.160E-01    0.590E-02
DAV:  16    -0.120601237820E+03    0.56008E-04   -0.13124E-04 11104   0.698E-02    0.316E-02
DAV:  17    -0.120601190089E+03    0.47732E-04   -0.20360E-05  8800   0.466E-02    0.161E-02
DAV:  18    -0.120601176637E+03    0.13452E-04   -0.46527E-06  5704   0.384E-02    0.983E-03
DAV:  19    -0.120601164892E+03    0.11744E-04   -0.64382E-06  5376   0.381E-02    0.355E-03
DAV:  20    -0.120601164372E+03    0.52001E-06   -0.28688E-06  4984   0.321E-02
   1 F= -.12060116E+03 E0= -.12060116E+03  d E =-.359758E-28  mag=     8.0000

GaCu3, as DFT relaxed it:
Pmmn (origin choice 1); a 4.171, b 5.089, c 4.517, α 90.0, β 90.0, γ 90.0
Ga 2a 0.000 0.000 0.668
Cu 2b 0.000 0.500 0.664
Cu 4e 0.000 0.749 0.162
Ga has 12 neighbours at 2.54–2.62 Å; Cu has 12 neighbours at 2.54–2.62 Å.

The relaxation of GaCu3 on the coarser k-mesh, printed by the script:
step  energy/eV  volume/Å³  force/(eV/Å)  pressure/GPa  cycles
   1  -86.17129     96.716         0.072        -1.356      19
   2  -86.16897      95.84        0.0655         0.014      12
   3  -86.18137     95.736        0.0104          0.21      11
   4  -86.18202     95.875        0.0043          0.11      12

VASP's OSZICAR for GaCu3, on the final 8×7×7 k-mesh:
       N       E                     dE             d eps       ncg     rms          rms(c)
DAV:   1    -0.867670732310E+02   -0.86767E+02   -0.47316E+00 13048   0.323E+01    0.103E+01
DAV:   2    -0.864507211172E+02    0.31635E+00   -0.48895E+00 11032   0.522E+01    0.708E+00
DAV:   3    -0.861647130251E+02    0.28601E+00   -0.12634E+00 11032   0.328E+01    0.263E+00
DAV:   4    -0.861496646330E+02    0.15048E-01   -0.21800E-01 13584   0.100E+01    0.216E+00
DAV:   5    -0.861626534451E+02   -0.12989E-01   -0.12244E-01 14164   0.269E+00    0.286E+00
DAV:   6    -0.861617910119E+02    0.86243E-03   -0.13620E-02 14852   0.883E-01    0.375E+00
DAV:   7    -0.861634766987E+02   -0.16857E-02   -0.13151E-02 14696   0.188E+00    0.191E+00
DAV:   8    -0.861635220703E+02   -0.45372E-04   -0.23654E-03 12280   0.318E-01    0.166E+00
DAV:   9    -0.861628543836E+02    0.66769E-03   -0.91539E-04 11536   0.798E-01    0.686E-01
DAV:  10    -0.861629187177E+02   -0.64334E-04   -0.20902E-04 12648   0.320E-01    0.824E-01
DAV:  11    -0.861626906438E+02    0.22807E-03   -0.67879E-05 11172   0.823E-02    0.343E-01
DAV:  12    -0.861627728416E+02   -0.82198E-04   -0.14583E-05 10648   0.844E-02    0.535E-01
DAV:  13    -0.861625966616E+02    0.17618E-03   -0.16597E-05 10700   0.594E-02    0.111E-01
DAV:  14    -0.861625802459E+02    0.16416E-04   -0.62488E-06  9432   0.375E-02    0.621E-02
DAV:  15    -0.861625585027E+02    0.21743E-04   -0.85193E-06 10252   0.264E-02    0.174E-02
DAV:  16    -0.861625605674E+02   -0.20647E-05   -0.86294E-07  6800   0.143E-02
   1 F= -.86162561E+02 E0= -.86156837E+02  d E =-.114466E-01

CrGa2Cl8, as DFT relaxed it:
C2/m; a 12.720, b 7.471, c 6.016, α 90.0, β 90.2, γ 90.0
Cr 2a 0.000 0.000 0.000
Ga 4i 0.317 0.500 0.626
Cl 8j 0.084 0.779 0.231
Cl 4i 0.322 0.500 0.266
Cl 4i 0.159 0.500 0.743
Cr has 6 Cl at 2.41–2.78 Å; Ga has 4 Cl at 2.13–2.25 Å.

The relaxation of CrGa2Cl8 on the coarser k-mesh, printed by the script:
step  energy/eV  volume/Å³  force/(eV/Å)  pressure/GPa  cycles
   1  -99.34771    337.825        0.1152        -0.669      34
   2  -99.37855    331.108         0.112        -0.619      15
   3  -99.42366     320.43        0.1072        -0.512      15
   4  -99.46028    311.144        0.0875        -0.364      16
   5  -99.48461    302.104        0.0606        -0.158      17
   6  -99.49411    294.409         0.028         0.113      15
   7   -99.4957    292.453        0.0287         0.178      14
   8  -99.49727    292.404        0.0256         0.163      15
   9  -99.50113    291.495        0.0587         0.237      15
  10  -99.50691    290.616        0.1277         0.325      15
  11  -99.51012    289.771        0.1804         0.457      15
  12  -99.51334    290.794         0.198         0.286      14
  13  -99.51709    291.562        0.0988         0.017      15
  14  -99.52082    289.327         0.058         0.049      15
  15  -99.52468    285.718        0.0273         0.088      15
  16  -99.52535    285.961        0.0202         0.048      14
  17  -99.52543    285.827        0.0072         0.109      11

VASP's OSZICAR for CrGa2Cl8, on the final 4×4×4 k-mesh:
       N       E                     dE             d eps       ncg     rms          rms(c)
DAV:   1     0.104481945631E+04    0.10448E+04   -0.46923E+04  7552   0.171E+03
DAV:   2     0.276434196977E+02   -0.10172E+04   -0.96487E+03  9768   0.609E+02
DAV:   3    -0.119886613569E+03   -0.14753E+03   -0.14507E+03 10424   0.228E+02
DAV:   4    -0.126517286857E+03   -0.66307E+01   -0.65157E+01  9232   0.471E+01
DAV:   5    -0.126980759657E+03   -0.46347E+00   -0.45977E+00  9728   0.134E+01
DAV:   6    -0.127024036463E+03   -0.43277E-01   -0.43158E-01 11272   0.388E+00    0.228E+01
DAV:   7    -0.987715613865E+02    0.28252E+02   -0.24084E+01  9728   0.624E+01    0.147E+01
DAV:   8    -0.993379338170E+02   -0.56637E+00   -0.15735E+00 11400   0.159E+01    0.102E+01
DAV:   9    -0.994142978985E+02   -0.76364E-01   -0.14803E+00 11048   0.226E+01    0.468E+00
DAV:  10    -0.994925395525E+02   -0.78242E-01   -0.37112E-01 11464   0.431E+00    0.278E+00
DAV:  11    -0.995164480055E+02   -0.23908E-01   -0.79617E-02 11568   0.274E+00    0.191E+00
DAV:  12    -0.995256373350E+02   -0.91893E-02   -0.41456E-02 10704   0.249E+00    0.153E+00
DAV:  13    -0.995250928814E+02    0.54445E-03   -0.20937E-02 11432   0.135E+00    0.102E+00
DAV:  14    -0.995263596101E+02   -0.12667E-02   -0.12441E-02 11024   0.183E+00    0.536E-01
DAV:  15    -0.995256977858E+02    0.66182E-03   -0.17000E-03 11568   0.382E-01    0.292E-01
DAV:  16    -0.995253048073E+02    0.39298E-03   -0.23119E-03 11304   0.854E-01    0.100E-01
DAV:  17    -0.995253363712E+02   -0.31564E-04   -0.35653E-04 11880   0.169E-01    0.831E-02
DAV:  18    -0.995252141136E+02    0.12226E-03   -0.10769E-04 10616   0.173E-01    0.490E-02
DAV:  19    -0.995253594847E+02   -0.14537E-03   -0.28656E-05  9224   0.594E-02    0.104E-01
DAV:  20    -0.995252547429E+02    0.10474E-03   -0.24919E-06  5656   0.213E-02    0.245E-02
DAV:  21    -0.995253470793E+02   -0.92336E-04   -0.26065E-06  5768   0.262E-02    0.893E-02
DAV:  22    -0.995253157733E+02    0.31306E-04   -0.12519E-06  5616   0.174E-02    0.529E-02
DAV:  23    -0.995252927092E+02    0.23064E-04   -0.76049E-07  5816   0.153E-02    0.265E-02
DAV:  24    -0.995252891634E+02    0.35458E-05   -0.44875E-07  5576   0.122E-02    0.232E-02
DAV:  25    -0.995252765380E+02    0.12625E-04   -0.37186E-07  5688   0.109E-02    0.940E-03
DAV:  26    -0.995252754398E+02    0.10983E-05   -0.28198E-07  5400   0.904E-03
   1 F= -.99525275E+02 E0= -.99525275E+02  d E =-.577677E-41  mag=     4.0000

The lowest states of the two searches for LiCr2Ga2Cu2Cl11, in the potential:
group  atoms  Å³/atom  meV/atom
P1        18    22.82       0.0
P1        36    23.20       0.4
P1        36    23.22       0.4
P1        36    23.20       0.6
P1        36    23.23       0.6
P1        18    22.96       0.7
P1        36    22.93       1.1
P1        36    22.98       1.6
P1        36    23.21       1.8
P1        18    22.97       1.9
P1        36    22.75       3.4
P1        18    22.66       4.2

The lowest of them:
P1; a 6.446, b 7.221, c 9.095, α 102.3, β 96.7, γ 90.1
Li 0.039 0.495 0.967
Cr 0.030 0.970 0.982
Cr 0.511 0.236 0.975
Ga 0.784 0.137 0.537
Ga 0.031 0.529 0.380
Cu 0.539 0.787 0.175
Cu 0.523 0.691 0.832
Cl 0.610 0.367 0.469
Cl 0.331 0.427 0.820
Cl 0.188 0.757 0.161
Cl 0.624 0.861 0.463
Cl 0.867 0.702 0.809
Cl 0.319 0.954 0.826
Cl 0.718 0.036 0.116
Cl 0.185 0.261 0.130
Cl 0.093 0.132 0.470
Cl 0.826 0.196 0.791
Cl 0.718 0.506 0.122
Li has 6 Cl at 2.41–2.66 Å; Cr has 6 Cl at 2.38–2.85 Å; Ga has 4 or 5 Cl at 2.15–3.21 Å; Cu has 3 or 4 Cl at 2.25–2.55 Å.

The lowest states of the two searches for Li2Cr2GaCu2Cl11, in the potential:
group  atoms  Å³/atom  meV/atom
P1        18    21.35       0.0
P1        36    21.81       4.6
P1        36    21.44       5.7
P1        36    21.69       6.4
P1        36    21.46       6.7
P1        36    21.78       7.3
P1        18    23.40      12.7
P1        36    23.52      13.9
P1        18    23.14      14.5
P1        18    23.29      14.5
P1        36    23.86      14.9
Cm        18    23.46      15.2

The lowest of them:
P1; a 6.314, b 6.386, c 9.717, α 95.7, β 91.4, γ 99.4
Li 0.222 0.797 0.271
Li 0.772 0.087 0.384
Cr 0.321 0.356 0.464
Cr 0.861 0.629 0.546
Ga 0.918 0.045 0.949
Cu 0.342 0.737 0.846
Cu 0.503 0.359 0.085
Cl 0.075 0.955 0.493
Cl 0.245 0.089 0.875
Cl 0.448 0.161 0.265
Cl 0.565 0.728 0.424
Cl 0.634 0.303 0.593
Cl 0.809 0.351 0.961
Cl 0.891 0.899 0.142
Cl 0.023 0.424 0.329
Cl 0.341 0.640 0.064
Cl 0.160 0.517 0.666
Cl 0.716 0.825 0.790
Li has 6 Cl at 2.36–2.72 Å; Cr has 6 Cl at 2.39–2.82 Å; Ga has 4 Cl at 2.17–2.21 Å; Cu has 3 or 4 Cl at 2.22–2.43 Å.

The lowest states of the two searches for Li2Cr2Ga2CuCl11, in the potential:
group  atoms  Å³/atom  meV/atom
P1        18    22.82       0.0
P1        18    22.76       3.2
P1        18    22.97       3.5
Cm        18    23.43       3.7
P1        18    22.62       4.0
P1        36    22.70       4.9
P1        36    23.10       7.0
P1        18    23.06       8.1
P1        36    22.97       8.2
P1        36    23.14       8.4
P1        36    23.13       9.0
P1        36    23.08       9.2

The lowest of them:
P1; a 7.207, b 7.211, c 9.206, α 78.1, β 78.1, γ 62.2
Li 0.858 0.219 0.550
Li 0.274 0.634 0.267
Cr 0.365 0.231 0.565
Cr 0.870 0.726 0.565
Ga 0.968 0.332 0.968
Ga 0.596 0.956 0.143
Cu 0.350 0.713 0.735
Cl 0.446 0.291 0.066
Cl 0.556 0.401 0.406
Cl 0.164 0.526 0.753
Cl 0.661 0.023 0.705
Cl 0.070 0.431 0.417
Cl 0.932 0.809 0.066
Cl 0.701 0.520 0.722
Cl 0.539 0.900 0.389
Cl 0.158 0.064 0.723
Cl 0.041 0.917 0.407
Cl 0.444 0.801 0.061
Li has 4 or 6 Cl at 2.37–2.63 Å; Cr has 6 Cl at 2.36–2.80 Å; Ga has 3 or 4 Cl at 2.16–2.96 Å; Cu has 3 Cl at 2.24–2.27 Å.

The lowest states of the two searches for Li2CrGaCuCl7, in the potential:
group  atoms  Å³/atom  meV/atom
P-1       48    23.88       0.0
P-1       48    24.26       0.5
P-1       48    23.83       0.8
P1        24    24.37       0.9
P-1       48    23.88       0.9
P1        48    24.36       1.9
P1        24    22.24       2.0
P1        48    23.03       2.0
P1        24    22.27       2.7
P1        24    22.26       2.7
P1        24    22.50       3.1
P1        24    22.21       3.1

The lowest of them:
P1; a 9.208, b 9.489, c 13.973, α 103.6, β 91.0, γ 104.3
Li 0.639 0.432 0.161
Li 0.361 0.571 0.432
Li 0.640 0.430 0.402
Li 0.362 0.569 0.173
Li 0.639 0.432 0.661
Li 0.360 0.570 0.932
Li 0.640 0.429 0.902
Li 0.361 0.569 0.673
Cr 0.990 0.493 0.291
Cr 0.010 0.507 0.043
Cr 0.990 0.493 0.791
Cr 0.011 0.507 0.543
Ga 0.369 0.987 0.395
Ga 0.632 0.014 0.437
Ga 0.368 0.986 0.896
Ga 0.631 0.014 0.937
Cu 0.722 0.043 0.199
Cu 0.278 0.957 0.134
Cu 0.721 0.043 0.699
Cu 0.279 0.957 0.634
Cl 0.515 0.543 0.299
Cl 0.485 0.457 0.034
Cl 0.277 0.717 0.078
Cl 0.323 0.111 0.284
Cl 0.723 0.283 0.256
Cl 0.773 0.932 0.320
Cl 0.114 0.388 0.152
Cl 0.113 0.387 0.398
Cl 0.887 0.614 0.436
Cl 0.887 0.613 0.181
Cl 0.753 0.256 0.503
Cl 0.677 0.889 0.048
Cl 0.248 0.745 0.330
Cl 0.227 0.068 0.013
Cl 0.514 0.543 0.799
Cl 0.486 0.458 0.535
Cl 0.277 0.717 0.578
Cl 0.323 0.111 0.785
Cl 0.723 0.283 0.756
Cl 0.770 0.931 0.819
Cl 0.114 0.388 0.652
Cl 0.113 0.387 0.898
Cl 0.887 0.613 0.936
Cl 0.886 0.613 0.681
Cl 0.752 0.255 0.003
Cl 0.678 0.890 0.548
Cl 0.247 0.745 0.829
Cl 0.230 0.070 0.513
Li has 4 or 5 Cl at 2.34–2.79 Å; Cr has 6 Cl at 2.40–2.86 Å; Ga has 3 Cl at 2.22–2.25 Å; Cu has 3 Cl at 2.22–2.29 Å.

The lowest states of the two searches for LiCrGaCu2Cl7, in the potential:
group  atoms  Å³/atom  meV/atom
P1        24    22.70       0.0
P1        24    22.80       0.1
P1        24    22.68       1.2
P1        24    22.63       1.4
P1        24    23.13       1.7
P1        24    23.24       1.8
P1        24    22.37       9.7
P1        24    22.01       9.7
P1        24    23.05      10.1
P1        24    22.41      10.6
P1        48    22.00      11.5
P1        24    22.80      12.1

The lowest of them:
P1; a 7.139, b 7.233, c 12.072, α 92.6, β 96.7, γ 117.7
Li 0.679 0.938 0.261
Li 0.585 0.150 0.511
Cr 0.095 0.153 0.510
Cr 0.596 0.655 0.505
Ga 0.632 0.657 0.809
Ga 0.392 0.082 0.959
Cu 0.957 0.700 0.114
Cu 0.128 0.720 0.659
Cu 0.962 0.199 0.029
Cu 0.046 0.589 0.322
Cl 0.771 0.510 0.630
Cl 0.879 0.264 0.391
Cl 0.115 0.512 0.143
Cl 0.194 0.757 0.888
Cl 0.889 0.788 0.367
Cl 0.800 0.995 0.618
Cl 0.224 0.261 0.908
Cl 0.312 0.055 0.632
Cl 0.418 0.807 0.391
Cl 0.451 0.110 0.141
Cl 0.693 0.224 0.890
Cl 0.384 0.310 0.401
Cl 0.300 0.523 0.648
Cl 0.779 0.870 0.083
Li has 5 or 6 Cl at 2.43–2.79 Å; Cr has 6 Cl at 2.38–2.74 Å; Ga has 2 or 4 Cl at 2.17–2.84 Å; Cu has 2 to 4 Cl at 2.15–2.48 Å.

The lowest states of the two searches for LiCrGa2CuCl7, in the potential:
group  atoms  Å³/atom  meV/atom
P1        24    22.81       0.0
P1        24    22.86       0.9
P1        24    22.85       1.3
P1        24    22.65       2.6
P1        24    22.48       2.7
P1        24    22.66       3.1
P1        24    24.34      15.9
P1        24    24.42      16.6
P1        48    23.65      17.0
P1        24    24.61      17.2
P1        24    24.35      17.3
P1        24    23.19      17.4

The lowest of them:
P1; a 6.911, b 7.315, c 11.268, α 74.1, β 87.6, γ 88.8
Li 0.568 0.678 0.737
Li 0.845 0.046 0.496
Cr 0.567 0.418 0.194
Cr 0.834 0.534 0.490
Ga 0.016 0.351 0.087
Ga 0.052 0.499 0.864
Ga 0.063 0.837 0.819
Ga 0.518 0.958 0.982
Cu 0.314 0.295 0.597
Cu 0.335 0.734 0.395
Cl 0.549 0.613 0.955
Cl 0.059 0.774 0.493
Cl 0.070 0.309 0.466
Cl 0.594 0.317 0.462
Cl 0.598 0.770 0.503
Cl 0.880 0.570 0.187
Cl 0.821 0.418 0.751
Cl 0.327 0.956 0.700
Cl 0.280 0.221 0.200
Cl 0.323 0.406 0.768
Cl 0.384 0.690 0.210
Cl 0.771 0.145 0.186
Cl 0.800 0.972 0.717
Cl 0.080 0.979 0.969
Li has 5 or 6 Cl at 2.37–2.67 Å; Cr has 5 Cl at 2.35–2.82 Å; Ga has 2 or 3 Cl at 2.22–3.04 Å; Cu has 3 or 4 Cl at 2.21–2.44 Å.
